# Charges and bonding: LiLaYGe3Se9Cl, polymorph S14

Calculated with VASP (r²SCAN+rVV10, r²SCAN and HSE06).

The nominal charges in LiLaYGe3Se9Cl are Li +1, La +3, Y +3, Ge +4, Se -2 and Cl -1.

Charges and bonding of LiLaYGe3Se9Cl in polymorph S14
Structure: S14 (P1), 64 atoms
Method: Bader basins of the density in r²SCAN with rVV10, by critic2

Bader charges (e) and basin volumes (Å³), as each element's mean (± is the change with lighter settings and to HSE06, and at least 0.01)
Li: +0.91 ± 0.01, nominal charge +1, volume 4.8
La: +1.87 ± 0.03, nominal charge +3, volume 21.6, sites from +1.80 to +2.02
Y: +1.93 ± 0.02, nominal charge +3, volume 15.4
Ge: +0.97 ± 0.05, nominal charge +4, volume 15.9, sites from +0.94 to +0.98
Se: -0.76 ± 0.02, nominal charge -2, volume 40.2, sites from -0.91 to -0.53
Cl: -0.81 ± 0.01, nominal charge -1, volume 47.1, sites from -0.88 to -0.75
Nominal charges are assumed with the formula, for every polymorph alike, and need not be this structure's oxidation states

Hirshfeld charges (e), as each element's mean
Li +0.18, La +0.27, Y +0.32, Ge +0.31, Se -0.16, Cl -0.22

Least density on the line between neighbours (e/Å³), as a mean, with their mean distance and the ELF there
Ge–Se: 0.59 at 2.39 Å, ELF 0.70
La–Cl: 0.33 at 2.77 Å, ELF 0.23
Y–Se: 0.22 at 2.98 Å, ELF 0.20
La–Se: 0.20 at 3.17 Å, ELF 0.22
Li–Cl: 0.13 at 2.37 Å, ELF 0.03
Y–Y: 0.07 at 3.78 Å, ELF 0.08
Li–Se: 0.07 at 2.77 Å, ELF 0.02
La–Y: 0.06 at 3.96 Å, ELF 0.06

Range of the smooth density's electrostatic energy at the nuclei, among each element's sites (eV; not core levels: no exchange, correlation or one-centre terms)
Li 0.59, La 0.63, Y 0.18, Ge 0.19, Se 1.18, Cl 0.62

Wall time and hardware
Rough PBE steps, only to start the orbitals (for the charges), in VASP at 600 eV, 64 atoms of S14 (P1), 4 k-points, 316 bands: 835 s on 16 CPU cores (AMD EPYC)
r²SCAN+rVV10, self-consistent (for the charges), in VASP at 600 eV, 64 atoms of S14 (P1), 4 k-points, 316 bands: 1258 s on 16 CPU cores (AMD EPYC)
r²SCAN+rVV10, ELF of converged orbitals (for the charges), in VASP at 600 eV, 64 atoms of S14 (P1), 4 k-points, 316 bands: 27 s on 16 CPU cores (AMD EPYC)
Rough PBE steps, only to start the orbitals (for the charges' error bars), in VASP at 500 eV, 64 atoms of S14 (P1), 1 k-point, 316 bands: 227 s on 16 CPU cores (AMD EPYC)
r²SCAN, self-consistent (for the charges' error bars), in VASP at 500 eV, 64 atoms of S14 (P1), 1 k-point, 316 bands: 293 s on 16 CPU cores (AMD EPYC)
HSE06, self-consistent from converged r²SCAN orbitals (for the charges' error bars), in VASP at 500 eV, 64 atoms of S14 (P1), 1 k-point, 288 bands: 1060 s on 16 CPU cores (AMD EPYC)
Bader basins in critic2, 64 atoms of S14 (P1), grid 216×216×270: 55.0 s with 16 CPU threads (AMD EPYC)
Hirshfeld charges in critic2, 64 atoms of S14 (P1), grid 216×216×270: 68.7 s with 16 CPU threads (AMD EPYC)
